# A search for the first reaction for S1: Zr2Si3Se9O

Its self-consistent runs, the preliminary ones and those for corrections included. Energies and band edges depend on the cutoff and k-points, and different programs and functionals share no zero
| Program | Functional | Cutoff (eV) | Cell | Å³/atom | k-points | Energy (eV) | Pressure (GPa) | Largest force (eV/Å) |
| --- | --- | --- | --- | --- | --- | --- | --- | --- |
| VASP | r2scan+rvv10 (spin) | 500 | Si3O6 | 12.652 | 13 | −88.07432 |  | 0.0494 |
| VASP | r2scan+rvv10 | 600 | Si3O6 | 12.206 | 7 | −88.09408 | −0.076 | 0.0245 |
| VASP | r2scan+rvv10 | 600 | Si3O6 | 12.206 | 27 | −88.09413 | −0.070 | 0.0245 |
| VASP | r2scan+rvv10 (spin) | 500 | Si4Se8 | 28.550 | 8 | −154.07810 |  | 0.0555 |
| VASP | r2scan+rvv10 | 600 | Si4Se8 | 26.765 | 6 | −154.13678 | 0.025 | 0.0063 |
| VASP | r2scan+rvv10 | 600 | Si4Se8 | 26.777 | 6 | −154.13683 | −0.001 | 0.0020 |
| VASP | r2scan+rvv10 | 600 | Si4Se8 | 26.777 | 24 | −154.15526 | 0.006 | 0.0141 |
| VASP | r2scan+rvv10 (spin) | 500 | Zr1Se2 | 26.836 | 12 | −57.31565 |  | 0.0464 |
| VASP | r2scan+rvv10 | 600 | Zr1Se2 | 25.829 | 12 | −57.34751 | −0.023 | 0.0011 |
| VASP | r2scan+rvv10 | 600 | Zr1Se2 | 25.829 | 38 | −57.38262 | −0.198 | 0.0181 |
| VASP | r2scan+rvv10 (spin) | 500 | Si2Se4 | 31.674 | 8 | −76.92326 |  | 0.0597 |
| VASP | r2scan+rvv10 | 600 | Si2Se4 | 28.003 | 8 | −76.99636 | 0.027 | 0.0018 |
| VASP | r2scan+rvv10 | 600 | Si2Se4 | 28.027 | 8 | −76.99661 | 0.007 | 0.0023 |
| VASP | r2scan+rvv10 | 600 | Si2Se4 | 28.027 | 27 | −76.99295 | 0.039 | 0.0080 |
| VASP | r2scan+rvv10 | 600 | O1H2 | 650.000 | 1 | −15.06426 | −0.002 | 0.0012 |
| VASP | r2scan+rvv10 | 600 | O1H2 | 650.000 | 1 | −15.06427 | −0.002 | 0.0012 |
| VASP | r2scan+rvv10 (spin) | 500 | H24O12 | 7.553 | 6 | −189.25167 |  | 0.1471 |
| VASP | r2scan+rvv10 | 600 | H24O12 | 7.623 | 6 | −189.36414 | 0.038 | 0.0126 |
| VASP | r2scan+rvv10 | 600 | H24O12 | 7.623 | 16 | −189.36403 | −0.232 | 0.0126 |
| VASP | r2scan+rvv10 (spin) | 500 | H24O12 | 7.799 | 6 | −189.14530 |  | 0.1302 |
| VASP | r2scan+rvv10 | 600 | H24O12 | 7.701 | 6 | −189.29033 | 0.054 | 0.0072 |
| VASP | r2scan+rvv10 | 600 | H24O12 | 7.701 | 18 | −189.29000 | −0.189 | 0.0077 |
| VASP | r2scan+rvv10 (spin) | 500 | H8O4 | 6.227 | 12 | −63.04217 |  | 0.1829 |
| VASP | r2scan+rvv10 | 600 | H8O4 | 6.064 | 12 | −63.09340 | 0.126 | 0.0226 |
| VASP | r2scan+rvv10 | 600 | H8O4 | 6.064 | 40 | −63.09294 | −0.169 | 0.0225 |
| VASP | r2scan+rvv10 (spin) | 500 | Zr2Se6 | 26.051 | 10 | −143.47359 |  | 0.1313 |
| VASP | r2scan+rvv10 | 600 | Zr2Se6 | 24.148 | 10 | −143.61318 | −0.040 | 0.0066 |
| VASP | r2scan+rvv10 | 600 | Zr2Se6 | 24.148 | 46 | −143.61090 | −0.003 | 0.0160 |
| VASP | r2scan+rvv10 | 600 | Zr2Se6 | 24.148 | 39 | −143.61198 | −0.009 | 0.0149 |
